# Thermodynamic integration for F1-1: Mg5Zn4O2F14

Its self-consistent runs, the preliminary ones and those for corrections included. Energies and band edges depend on the cutoff and k-points, and different programs and functionals share no zero
| Program | Functional | Cutoff (eV) | Cell | Å³/atom | k-points | Energy (eV) | Pressure (GPa) | Largest force (eV/Å) |
| --- | --- | --- | --- | --- | --- | --- | --- | --- |
| VASP | r2scan+rvv10 | 600 | Mg5Zn4O2F14 | 11.143 | 21 | −184.93849 | −0.139 | 0.0487 |
| VASP | r2scan+rvv10 | 600 | Mg10Zn8O4F28 | 12.804 | 5 | −346.86795 | −1.072 | 4.5086 |
| VASP | r2scan+rvv10 | 600 | Mg10Zn8O4F28 | 14.204 | 6 | −344.68290 | −3.356 | 4.6521 |
| VASP | r2scan+rvv10 | 600 | Mg10Zn8O4F28 | 14.703 | 5 | −336.14544 | −3.627 | 6.4446 |
| VASP | r2scan+rvv10 | 600 | Mg10Zn8O4F28 | 11.363 | 6 | −366.57921 | −1.414 | 2.1033 |
| VASP | r2scan+rvv10 | 600 | Mg10Zn8O4F28 | 16.607 | 5 | −335.44823 | −2.553 | 5.4954 |
| VASP | r2scan+rvv10 | 600 | Mg10Zn8O4F28 | 15.811 | 6 | −334.35388 | −4.240 | 4.5593 |
| VASP | r2scan+rvv10 | 600 | Mg10Zn8O4F28 | 13.094 | 5 | −350.17389 | −3.713 | 4.6509 |
| VASP | r2scan+rvv10 | 600 | Mg10Zn8O4F28 | 11.991 | 6 | −358.28616 | 1.065 | 4.8894 |
| VASP | r2scan+rvv10 | 600 | Mg10Zn8O4F28 | 15.366 | 5 | −338.26723 | −4.784 | 4.4394 |
| VASP | r2scan+rvv10 | 600 | Mg10Zn8O4F28 | 11.832 | 6 | −362.44881 | −3.176 | 2.5582 |
| VASP | r2scan+rvv10 | 600 | Mg10Zn8O4F28 | 11.376 | 5 | −366.72770 | −0.557 | 2.5933 |
| VASP | r2scan+rvv10 | 600 | Mg10Zn8O4F28 | 11.261 | 6 | −364.90180 | 1.033 | 3.4948 |
| VASP | r2scan+rvv10 | 600 | Mg10Zn8O4F28 | 14.100 | 5 | −341.77839 | −5.534 | 4.8077 |
